# Excerpts of the DFT runs: Er3Al4O4F13

Calculated with VASP (r²SCAN+rVV10).

The nominal charges in Er3Al4O4F13 are Er +3, Al +3, O -2 and F -1.

VASP, the last line of OSZICAR for every state that had DFT:
polymorph S1, state S1, 24 atoms: 1 F= -.28296961E+03 E0= -.28296961E+03  d E =-.171926E-16
    E0 / atoms = -282.96961 / 24 = -11.79040 eV
polymorph S3, state S3, 24 atoms: 1 F= -.28296530E+03 E0= -.28296530E+03  d E =-.433956E-18
    E0 / atoms = -282.96530 / 24 = -11.79022 eV
polymorph F2, state F2-1, 24 atoms: 1 F= -.28284435E+03 E0= -.28284435E+03  d E =-.586099E-23
    E0 / atoms = -282.84435 / 24 = -11.78518 eV
polymorph S2, state S2, 48 atoms: 1 F= -.56538483E+03 E0= -.56538483E+03  d E =-.537188E-28
    E0 / atoms = -565.38483 / 48 = -11.77885 eV
polymorph F2, state F2-7, 48 atoms: 1 F= -.56527077E+03 E0= -.56527077E+03  d E =-.252846E-31
    E0 / atoms = -565.27077 / 48 = -11.77647 eV
polymorph S19, state S19, 24 atoms: 1 F= -.28260419E+03 E0= -.28260419E+03  d E =-.363211E-25
    E0 / atoms = -282.60419 / 24 = -11.77517 eV
polymorph S10, state S10, 48 atoms: 1 F= -.56515650E+03 E0= -.56515650E+03  d E =-.185515E-13
    E0 / atoms = -565.15650 / 48 = -11.77409 eV
polymorph F3, state F3-1, 48 atoms: 1 F= -.56510596E+03 E0= -.56510596E+03  d E =-.497947E-15
    E0 / atoms = -565.10596 / 48 = -11.77304 eV
polymorph S20, state S20, 24 atoms: 1 F= -.28246875E+03 E0= -.28246875E+03  d E =-.108852E-20
    E0 / atoms = -282.46875 / 24 = -11.76953 eV
polymorph F3, state F3-4, 48 atoms: 1 F= -.56487155E+03 E0= -.56487155E+03  d E =-.540775E-29
    E0 / atoms = -564.87155 / 48 = -11.76816 eV
polymorph S26, state S26, 24 atoms: 1 F= -.28239594E+03 E0= -.28239594E+03  d E =-.151230E-26
    E0 / atoms = -282.39594 / 24 = -11.76650 eV
polymorph F3, state F3-11, 48 atoms: 1 F= -.56463939E+03 E0= -.56463939E+03  d E =-.429178E-16
    E0 / atoms = -564.63939 / 48 = -11.76332 eV
polymorph S48, state S48, 48 atoms: 1 F= -.56454756E+03 E0= -.56454756E+03  d E =-.549538E-14
    E0 / atoms = -564.54756 / 48 = -11.76141 eV
polymorph F3, state F3-38, 48 atoms: 1 F= -.56452172E+03 E0= -.56452172E+03  d E =-.932245E-25
    E0 / atoms = -564.52172 / 48 = -11.76087 eV
polymorph S265, state S265, 48 atoms: 1 F= -.56438514E+03 E0= -.56438514E+03  d E =-.139575E-31
    E0 / atoms = -564.38514 / 48 = -11.75802 eV
polymorph S80, state S80, 48 atoms: 1 F= -.56438284E+03 E0= -.56438284E+03  d E =-.786916E-33
    E0 / atoms = -564.38284 / 48 = -11.75798 eV
polymorph S2, state F1-SQS, 48 atoms: 1 F= -.55978137E+03 E0= -.55978137E+03  d E =-.520531E-13
    E0 / atoms = -559.78137 / 48 = -11.66211 eV
The same for the competing phases that are in no reaction up to 1200 K:
Al5Er3O12, 80 atoms: 1 F= -.11077879E+04 E0= -.11077879E+04  d E =-.179645E-11
    E0 / atoms = -1107.78790 / 80 = -13.84735 eV
Er3F5O2, 40 atoms: 1 F= -.68362188E+03 E0= -.68362188E+03  d E =-.261238E-22
    E0 / atoms = -683.62188 / 40 = -17.09055 eV
AlF3 (a lone molecule), 4 atoms: 1 F= -.27279419E+02 E0= -.27279419E+02  d E =-.297620E-22
    E0 / atoms = -27.27942 / 4 = -6.81985 eV

VASP's OSZICAR for state S1:
       N       E                     dE             d eps       ncg     rms          rms(c)
DAV:   1    -0.283016349296E+03   -0.28302E+03   -0.39323E+00 12024   0.183E+01    0.341E+00
DAV:   2    -0.282976689441E+03    0.39660E-01   -0.40096E-01 12400   0.501E+00    0.270E+00
DAV:   3    -0.282971826730E+03    0.48627E-02   -0.11155E-01 12864   0.243E+00    0.161E+00
DAV:   4    -0.282971107710E+03    0.71902E-03   -0.31699E-02 12408   0.159E+00    0.618E-01
DAV:   5    -0.282969601301E+03    0.15064E-02   -0.41389E-03 12472   0.495E-01    0.176E-01
DAV:   6    -0.282969593581E+03    0.77203E-05   -0.11344E-03 12600   0.245E-01    0.885E-02
DAV:   7    -0.282969606887E+03   -0.13307E-04   -0.76824E-05 10168   0.826E-02    0.256E-02
DAV:   8    -0.282969607576E+03   -0.68878E-06   -0.47315E-06  5704   0.387E-02
   1 F= -.28296961E+03 E0= -.28296961E+03  d E =-.171926E-16

VASP's OUTCAR for state S1, positions and forces, with the atoms in the order O O O O F F F F F F F F F F F F F Al Al Al Al Er Er Er:
 POSITION                                       TOTAL-FORCE (eV/Angst)
 -----------------------------------------------------------------------------------
      4.04453      4.02445      7.67920        -0.002523     -0.005460     -0.000086
      1.30554      2.83943      2.62345        -0.014190     -0.005792     -0.002796
      4.83767      0.77003      1.29454         0.010130     -0.001489      0.002934
      4.05667      4.00123      0.43970         0.003401      0.005447     -0.001790
      2.50302      7.26058      2.84935        -0.004025      0.008259     -0.005315
      1.41389      5.18688      1.36361         0.002750     -0.000649      0.001033
      3.46033      4.78661      3.05633        -0.001363      0.007256      0.002735
      2.63244      7.87131      7.10402        -0.006658      0.001070      0.000294
      6.09089      1.39815      4.68913         0.002382      0.002966     -0.009454
      5.08905      4.21076      5.14526         0.004423     -0.000372     -0.011784
      3.67130      2.16479      5.80971        -0.003964      0.007234     -0.010591
      4.83952      6.36218      6.40455         0.001100      0.011735      0.000954
      2.42689      5.44182      5.48829        -0.018738     -0.008086      0.008581
      4.95631      6.77869      3.58420         0.002447     -0.005176     -0.006134
      2.35899      0.02988      0.07601        -0.006645      0.002728     -0.022668
      3.81175      1.86219      3.52940         0.008724     -0.005245      0.009877
      6.51019      3.23732      6.74673         0.001146     -0.008737      0.021161
      5.47941      4.74880      6.87950         0.015308      0.011028      0.014933
      5.42262      1.16690      2.90837        -0.003733      0.010445     -0.003527
      3.22689      2.35815      7.56235         0.004184      0.001021      0.006211
      0.89741      3.53194      1.07444        -0.010295     -0.005772     -0.000935
      2.42989      3.49581      4.34984         0.004954     -0.004668      0.000462
      3.88077      6.08616      1.33306         0.009685     -0.010464     -0.004834
      3.41183      7.28810      5.04637         0.001499     -0.007281      0.010741
 -----------------------------------------------------------------------------------
    total drift:                                0.000561      0.001710      0.001378
